# Thermodynamic integration for Pd: Os5Pd3

Its self-consistent runs, the preliminary ones and those for corrections included. Energies and band edges depend on the cutoff and k-points, and different programs and functionals share no zero
| Program | Functional | Cutoff (eV) | Cell | Å³/atom | k-points | Energy (eV) | Pressure (GPa) | Largest force (eV/Å) |
| --- | --- | --- | --- | --- | --- | --- | --- | --- |
| VASP | r2scan+rvv10 | 600 | Pd1 | 14.727 | 104 | −21.04456 | 0.584 | 0.0000 |
| VASP | r2scan+rvv10 | 600 | Pd20 | 19.340 | 36 | −403.92185 | −2.698 | 6.9804 |
| VASP | r2scan+rvv10 | 600 | Pd21 | 14.720 | 36 | −440.49675 | 4.153 | 1.8035 |
| VASP | r2scan+rvv10 | 600 | Pd22 | 18.247 | 36 | −444.26337 | 6.442 | 7.6439 |
| VASP | r2scan+rvv10 | 600 | Pd23 | 17.084 | 36 | −470.70746 | 2.250 | 8.5455 |
| VASP | r2scan+rvv10 | 600 | Pd20 | 18.271 | 36 | −408.08036 | −2.517 | 3.3526 |
| VASP | r2scan+rvv10 | 600 | Pd21 | 17.093 | 36 | −432.54308 | −3.306 | 5.1151 |
| VASP | r2scan+rvv10 | 600 | Pd22 | 18.329 | 36 | −448.18082 | −1.645 | 2.6848 |
| VASP | r2scan+rvv10 | 600 | Pd23 | 15.878 | 36 | −477.49391 | 0.413 | 3.0842 |
| VASP | r2scan+rvv10 | 600 | Pd20 | 17.395 | 36 | −409.52538 | −0.720 | 5.0551 |
| VASP | r2scan+rvv10 | 600 | Pd21 | 15.759 | 36 | −438.72456 | −4.566 | 2.5381 |
| VASP | r2scan+rvv10 | 600 | Pd22 | 15.162 | 36 | −461.54325 | −1.539 | 1.9961 |
| VASP | r2scan+rvv10 | 600 | Pd23 | 15.497 | 36 | −479.38596 | 0.808 | 2.9880 |
| VASP | r2scan+rvv10 | 600 | Pd20 | 14.916 | 36 | −418.72505 | 3.443 | 4.1155 |
| VASP | r2scan+rvv10 | 600 | Pd21 | 20.846 | 36 | −422.42615 | −6.974 | 3.3671 |
| VASP | r2scan+rvv10 | 600 | Pd22 | 16.443 | 36 | −459.06065 | −10.780 | 2.0472 |
| VASP | r2scan+rvv10 | 600 | Pd23 | 19.803 | 36 | −464.28912 | −4.650 | 5.5343 |
| VASP | r2scan+rvv10 | 600 | Pd20 | 18.800 | 36 | −404.46788 | 2.985 | 7.4207 |
| VASP | r2scan+rvv10 | 600 | Pd21 | 16.935 | 36 | −429.61127 | 3.414 | 5.5492 |
